# A search for hops corrected by DFT for F2-1: Cs8Sr2Mn2HgPb3Br24

Its self-consistent runs
| Program | Functional | Cutoff (eV) | Cell | Å³/atom | k-points | Energy (eV) | Pressure (GPa) | Largest force (eV/Å) |
| --- | --- | --- | --- | --- | --- | --- | --- | --- |
| VASP | r2scan+rvv10 (spin, charge -1) | 600 | Cs16Sr4Pb6Hg2Mn4Br49 | 36.172 | 1 | −1765.94285 | 0.569 | 0.2351 |
| VASP | r2scan+rvv10 (spin, charge -1) | 600 | Cs16Sr4Pb6Hg2Mn4Br49 | 36.172 | 1 | −1765.98289 | 0.510 | 0.0363 |
| VASP | r2scan+rvv10 (spin, charge -1) | 600 | Cs16Sr4Pb6Hg2Mn4Br49 | 36.172 | 1 | −1765.92986 | 0.544 | 0.2111 |
| VASP | r2scan+rvv10 (spin, charge -1) | 600 | Cs16Sr4Pb6Hg2Mn4Br49 | 36.172 | 1 | −1765.96247 | 0.500 | 0.0477 |
| VASP | r2scan+rvv10 (spin, charge -1) | 600 | Cs16Sr4Pb6Hg2Mn4Br49 | 36.172 | 1 | −1765.92120 | 0.544 | 0.2377 |
| VASP | r2scan+rvv10 (spin, charge -1) | 600 | Cs16Sr4Pb6Hg2Mn4Br49 | 36.172 | 1 | −1765.95833 | 0.496 | 0.0542 |
| VASP | r2scan+rvv10 (spin, charge -1) | 600 | Cs16Sr4Pb6Hg2Mn4Br49 | 36.172 | 1 | −1765.91826 | 0.541 | 0.2095 |
| VASP | r2scan+rvv10 (spin, charge -1) | 600 | Cs16Sr4Pb6Hg2Mn4Br49 | 36.172 | 1 | −1765.95193 | 0.499 | 0.0403 |
| VASP | r2scan+rvv10 (spin, charge -1) | 600 | Cs16Sr4Pb6Hg2Mn4Br49 | 36.172 | 1 | −1765.57039 | 0.618 | 0.1939 |
| VASP | r2scan+rvv10 (spin, charge -1) | 600 | Cs16Sr4Pb6Hg2Mn4Br49 | 36.172 | 1 | −1765.60869 | 0.557 | 0.0294 |
| VASP | r2scan+rvv10 (spin, charge -1) | 600 | Cs16Sr4Pb6Hg2Mn4Br49 | 36.172 | 1 | −1765.54170 | 0.617 | 0.1920 |
| VASP | r2scan+rvv10 (spin, charge -1) | 600 | Cs16Sr4Pb6Hg2Mn4Br49 | 36.172 | 1 | −1765.58795 | 0.576 | 0.0241 |
| VASP | r2scan+rvv10 (spin, charge -1) | 600 | Cs16Sr4Pb6Hg2Mn4Br49 | 36.172 | 1 | −1765.62160 | 0.562 | 0.2055 |
| VASP | r2scan+rvv10 (spin, charge -1) | 600 | Cs16Sr4Pb6Hg2Mn4Br49 | 36.172 | 1 | −1765.65683 | 0.508 | 0.0372 |
| VASP | r2scan+rvv10 (spin, charge -1) | 600 | Cs16Sr4Pb6Hg2Mn4Br49 | 36.172 | 1 | −1765.57979 | 0.606 | 0.1622 |
| VASP | r2scan+rvv10 (spin, charge -1) | 600 | Cs16Sr4Pb6Hg2Mn4Br49 | 36.172 | 1 | −1765.62508 | 0.526 | 0.0560 |
